# The insertion of one atom for F1-1: Sc2SnI8

Its self-consistent runs, the preliminary ones and those for corrections included. Energies and band edges depend on the cutoff and k-points, and different programs and functionals share no zero
| Program | Functional | Cutoff (eV) | Cell | Å³/atom | k-points | Energy (eV) | Pressure (GPa) | Largest force (eV/Å) |
| --- | --- | --- | --- | --- | --- | --- | --- | --- |
| VASP | r2scan+rvv10 | 600 | Sc4Sn2I16Li1 | 37.417 | 4 | −523.30812 | 0.202 | 0.3602 |
| VASP | r2scan+rvv10 (spin) | 600 | Sc4Sn2I16Li1 | 37.417 | 4 | −523.41605 | 0.243 | 0.3854 |
| VASP | r2scan+rvv10 (spin) | 600 | Sc4Sn2I16Li1 | 37.417 | 4 | −523.41605 | 0.243 | 0.3855 |
| VASP | r2scan+rvv10 (spin) | 600 | Sc4Sn2I16Li1 | 37.597 | 4 | −523.50962 | −0.001 | 0.0114 |
| VASP | r2scan+rvv10 (spin) | 600 | Sc4Sn2I16Li1 | 37.597 | 7 | −523.51311 | −0.007 | 0.0196 |
| VASP | r2scan+rvv10 | 600 | Sc4Sn2I16 | 39.280 | 4 | −518.39593 | 0.004 | 0.0029 |
| VASP | r2scan+rvv10 | 600 | Sc4Sn2I16 | 39.280 | 7 | −518.40622 | −0.020 | 0.0100 |
| VASP | r2scan+rvv10 (spin) | 600 | Sc4Sn2I16Li1 | 37.597 | 7 | −523.51310 | −0.008 | 0.0183 |
| VASP | r2scan+rvv10 (spin) | 500 | Li1I1 | 26.575 | 10 | −31.13830 |  | 0.0000 |
| VASP | r2scan+rvv10 | 600 | Li1I1 | 26.802 | 8 | −31.13117 | −0.007 | 0.0000 |
| VASP | r2scan+rvv10 | 600 | Li1I1 | 26.802 | 20 | −31.14551 | −0.154 | 0.0000 |
| VASP | r2scan+rvv10 (spin) | 500 | Sc2I6 | 40.857 | 4 | −184.59865 |  | 0.0376 |
| VASP | r2scan+rvv10 | 600 | Sc2I6 | 38.146 | 4 | −184.68624 | −0.011 | 0.0019 |
| VASP | r2scan+rvv10 | 600 | Sc2I6 | 38.146 | 15 | −184.68634 | −0.013 | 0.0025 |
| VASP | r2scan+rvv10 (spin) | 500 | Sn3I6 | 40.501 | 7 | −223.63138 |  | 0.0540 |
| VASP | r2scan+rvv10 | 600 | Sn3I6 | 38.609 | 6 | −223.70670 | 0.012 | 0.0159 |
| VASP | r2scan+rvv10 | 600 | Sn3I6 | 38.609 | 20 | −223.69228 | 0.030 | 0.0312 |
| VASP | r2scan+rvv10 (spin) | 500 | Sn5I10 | 43.650 | 4 | −372.75196 |  | 0.0657 |
| VASP | r2scan+rvv10 | 600 | Sn5I10 | 40.909 | 4 | −372.88663 | −0.009 | 0.0076 |
| VASP | r2scan+rvv10 | 600 | Sn5I10 | 40.909 | 8 | −372.89986 | 0.002 | 0.0093 |
